# The study of a defect in HSE06 for F1-1: Na2Li3In2Cu3Ag2Sn4S2O12

Its self-consistent runs, the preliminary ones and those for corrections included. Energies and band edges depend on the cutoff and k-points, and different programs and functionals share no zero. A gap that is reported also takes in k-points off these meshes
| Program | Functional | Cutoff (eV) | Cell | Å³/atom | k-points | Energy (eV) | Band edges on its mesh (eV) | Pressure (GPa) | Largest force (eV/Å) |
| --- | --- | --- | --- | --- | --- | --- | --- | --- | --- |
| Our DFT code | r2scan+rvv10 | 500 | Na2Li3Ag2Cu3In2Sn4O12S2 | 14.093 | 16 | −82693.79760 | 9.1447 9.9539 | −0.175 | 0.0689 |
| Our DFT code | r2scan+rvv10 | 500 | Na2Li3Ag2Cu3In2Sn4O12S2 | 14.077 | 26 | −82693.80006 | 9.1704 9.8615 | 0.001 | 0.0027 |
| Our DFT code | r2scan+rvv10 | 500 | Na2Li3Ag2Cu3In2Sn4O12S2 | 14.077 | 52 | −82693.79966 | 9.1705 9.8615 | 0.001 | 0.0032 |
| Our DFT code | r2scan+rvv10 | 500 | Na2Li3Ag2Cu3In2Sn4O12S2 | 14.077 | 50 | −82693.80015 | 9.1703 9.9007 | 0.001 | 0.0027 |
| Our DFT code | r2scan (the frozen core as stored) | 500 | Na2Li3Ag2Cu3In2Sn4O12S2 | 14.077 | 16 | −82717.36421 | 9.2080 10.0086 | 1.148 | 0.0309 |
| Our DFT code | r2scan (the frozen core as stored) | 500 | Na2Li3Ag2Cu3In2Sn4O12S2 | 14.077 | 50 | −82717.36318 | 9.2081 9.9468 | 1.148 | 0.0310 |
| Our DFT code | r2scan (the frozen core as stored) | 500 | Na2Li3Ag2Cu3In2Sn4O12S2 | 14.077 | 50 | −82717.36318 | 9.2081 9.9468 |  |  |
| Our DFT code | hse06 (the frozen core as stored) | 500 | Na2Li3Ag2Cu3In2Sn4O12S2 | 14.077 | 12 | −82583.73614 | 8.9211 10.0580 |  |  |
| Our DFT code | hse06 (U for its start only, the frozen core as stored) | 500 | Na2Li3Ag2Cu3In2Sn4O12S2 | 14.077 | 12 | −82583.73614 | 8.9211 10.0580 |  |  |
| Our DFT code | r2scan (the frozen core as stored) | 500 | Na2Li3Ag2Cu3In2Sn4O12S2 | 14.077 | 26 | −82717.36310 | 9.2081 9.9063 | 1.148 | 0.0310 |
| VASP | r2scan | 420 | Na2Li3Ag2Cu3In2Sn4O12S2 | 14.077 | 26 | −363.06426 |  | 0.072 | 0.1101 |
| VASP | r2scan+rvv10 | 420 | Na2Li3Ag2Cu3In2Sn4O12S2 | 14.077 | 26 | −356.23466 |  | −0.967 | 0.1008 |
| Our DFT code | r2scan | 500 | Na2Li3Ag2Cu3In2Sn4O12S2 | 14.077 | 16 | −82717.41381 | 9.2081 10.0096 | 1.135 | 0.0289 |
| Our DFT code | r2scan | 500 | Na2Li3Ag2Cu3In2Sn4O12S2 | 14.077 | 50 | −82717.41279 | 9.2082 9.9479 | 1.135 | 0.0284 |
| Our DFT code | r2scan | 500 | Na2Li3Ag2Cu3In2Sn4O12S2 | 14.077 | 28 | −82717.41275 | 9.2082 9.9479 |  |  |
| Our DFT code | r2scan | 500 | Na2Li3Ag2Cu3In2Sn4O12S2 | 14.077 | 50 | −82717.41279 | 9.2082 9.9479 |  |  |

Its other runs
| Program | Run | Functional | Cutoff or basis | Atoms | k-mesh | Charge | Energy (eV) | Levels round the gap (eV) |
| --- | --- | --- | --- | --- | --- | --- | --- | --- |
| VASP | supercell | pbesol | 300 eV | 60 | one point |  | −321.61738 | 4.586 4.676 5.741 6.058 |
| VASP | supercell | pbesol | 300 eV | 59 | one point | -1 | −313.30369 | 4.446 4.659 5.509 5.856 |
| VASP | supercell | pbesol | 300 eV | 59 | one point | -1 | −313.72405 | 4.296 4.551 5.497 5.861 |
| VASP | supercell | pbesol | 300 eV | 59 | one point | -1 | −313.72565 | 4.298 4.551 5.499 5.862 |
| VASP | supercell | pbesol | 300 eV | 59 | one point | -1 | −313.72528 | 4.299 4.551 5.494 5.861 |
| VASP | supercell | pbesol | 300 eV | 59 | one point | +1 | −322.86001 | 3.808 4.246 4.593 5.568 |
| VASP | supercell | pbesol | 300 eV | 59 | one point | +1 | −322.86241 | 3.817 4.252 4.596 5.567 |
| VASP | supercell | pbesol | 300 eV | 59 | one point |  | −318.30754 | 4.253 4.516 5.523 5.896; 3.903 4.303 4.632 5.549 |
| VASP | supercell | pbesol | 300 eV | 59 | one point |  | −318.30555 | 4.235 4.522 5.515 5.885; 3.892 4.284 4.639 5.542 |
| VASP | supercell | pbesol | 300 eV | 59 | one point |  | −318.30884 | 4.239 4.510 5.517 5.888; 3.894 4.289 4.626 5.543 |
| VASP | supercell | r2scan+rvv10 | 420 eV | 60 | one point |  | −712.36691 | 5.272 5.453 6.812 7.065 |
| VASP | supercell | r2scan+rvv10 | 420 eV | 59 | one point | -1 | −685.95238 | 4.980 5.304 6.538 6.885 |
| VASP | supercell | r2scan+rvv10 | 420 eV | 59 | one point | +1 | −696.65192 | 4.507 4.938 5.409 6.589 |
| VASP | supercell | r2scan+rvv10 | 420 eV | 59 | one point |  | −691.32585 | 4.913 5.248 6.551 6.917; 4.613 5.000 5.467 6.590 |
| VASP | supercell distorted for a carrier | pbesol | 300 eV | 59 | one point | -1 | −313.55330 | 4.435 4.774 5.549 5.913 |
| VASP | supercell distorted for a carrier | pbesol | 300 eV | 59 | one point | -1 | −313.41319 | 4.364 4.660 5.547 5.906 |
| VASP | supercell distorted for a carrier | pbesol | 300 eV | 59 | one point | -1 | −313.50858 | 4.388 4.681 5.537 5.921 |
| VASP | supercell distorted for a carrier | pbesol | 300 eV | 59 | one point | -1 | −313.57555 | 4.428 4.750 5.557 5.920 |
| VASP | supercell distorted for a carrier | pbesol | 300 eV | 59 | one point | -1 | −312.96636 | 4.392 4.682 5.537 5.906 |
| VASP | supercell | pbesol | 300 eV | 60 | one point |  | −321.61627 | 4.584 4.673 5.741 6.058 |
| VASP | supercell | hse06 | 420 eV | 59 | one point | +1 | −368.15282 | 3.836 4.543 5.498 6.814 |
| VASP | supercell | hse06 | 420 eV | 60 | one point |  | −365.61209 | 4.811 5.101 7.018 7.288 |
| VASP | supercell | hse06 | 420 eV | 59 | one point |  | −362.91757 | 4.459 4.902 6.754 7.153; 3.942 4.594 5.577 6.819 |
| VASP | supercell | hse06 | 420 eV | 59 | one point | -1 | −357.61134 | 4.520 4.962 6.746 7.119 |
